# Thermal expansion and heat capacity: Cs15Na3Nb2V2AsPO24, polymorph S599

The nominal charges in Cs15Na3Nb2V2AsPO24 are Cs +1, Na +1, Nb +5, V +5, As +5, P +5 and O -2.

Thermal expansion and heat capacity of polymorph S599, from harmonic phonons in the learned potential
| At 300 K | Value | Error bar | The bar covers |
| --- | --- | --- | --- |
| Volume expansion, first order (10⁻⁶/K) | 75.1 | ±36.5 | supercell, mesh and strain; the two theories |
| Grüneisen parameter, αBV/Cv | 1.53 | ±0.74 | supercell, mesh and strain; the two theories |
| Cp (J/(K mol of atoms)) | 21.30 | ±0.70 | supercell, mesh and strain; the expansion's bar |
| Vibrational entropy (J/(K mol of atoms)) | 33.44 | ±0.01 | supercell, mesh and strain |
| Static bulk modulus (GPa) | 33.0 | ±0.1 | supercell, mesh and strain |
| Cp (J/(g K)) | 0.360 | ±0.012 | supercell, mesh and strain; the expansion's bar |
| Debye temperature of the hot limit, from the mean square frequency (K) | 724 | not calculated | nothing |

Linear expansion of S599 at 300 K, to first order (10⁻⁶/K)
| Run | Along a | Along b | Along c | Least principal value | Middle | Greatest |
| --- | --- | --- | --- | --- | --- | --- |
| Main | 21.0 | 32.0 | 24.0 | 18.0 | 24.9 | 32.2 |
| Repeated with other settings | 28.3 | 29.7 | 21.0 | 18.1 | 26.7 | 30.9 |

Against temperature
| T (K) | Volume expansion, first order (10⁻⁶/K) | Volume expansion, quasi-harmonic over volume (10⁻⁶/K) | Cp, first order (J/(g K)) | Bulk modulus, quasi-harmonic over volume (GPa) |
| --- | --- | --- | --- | --- |
| 100 | 63.3 | 75.5 | 0.237 | 30.0 |
| 200 | 72.2 | none | 0.316 | none |
| 300 | 75.1 | none | 0.360 | none |
| 400 | 76.5 | none | 0.388 | none |
| 600 | 77.7 | none | 0.421 | none |

Sources of the error bar on the first-order volume expansion of S599, added in quadrature
| Source | Arithmetic | Change (10⁻⁶/K) |
| --- | --- | --- |
| supercell, mesh and strain | 75.74 − 75.05 | 0.69 |
| the two theories | (87.61 − 69.36) × 300/150 | 36.50 |

Limits and warnings
No bar covers anharmonicity beyond the quasi-harmonic level or the functional's error.
The two runs' linear values differ by over half of their range, so the anisotropy isn't resolved.
In S599 61% of the rms force at 600 K isn't harmonic, so its values at that temperature and above are rough.
For Na in S599 47% of the rms force isn't harmonic at 300 K, so that element's motion is rough from there.
No separate long-range electric term is added to the phonons, so the splitting of longitudinal from transverse optical modes is missing at Γ and rough near it.
Values above room temperature assume that the phase survives.

Wall time and hardware
The relaxation and the phonons at rest, under strain and at each volume, with their tests, in the learned potential, for S599 (48 atoms in the cell): 140 s on one H100 and 20 CPU cores, both shared with up to five other calculations.
